# A search for the easiest hydrolysis for S58: Si3SnHgSe9

Its self-consistent runs, the preliminary ones and those for corrections included. Energies and band edges depend on the cutoff and k-points, and different programs and functionals share no zero
| Program | Functional | Cutoff (eV) | Cell | Å³/atom | k-points | Energy (eV) | Pressure (GPa) | Largest force (eV/Å) |
| --- | --- | --- | --- | --- | --- | --- | --- | --- |
| VASP | r2scan+rvv10 (spin) | 500 | Si4Se8 | 28.550 | 8 | −154.07810 |  | 0.0555 |
| VASP | r2scan+rvv10 | 600 | Si4Se8 | 26.765 | 6 | −154.13678 | 0.025 | 0.0063 |
| VASP | r2scan+rvv10 | 600 | Si4Se8 | 26.777 | 6 | −154.13682 | −0.002 | 0.0021 |
| VASP | r2scan+rvv10 | 600 | Si4Se8 | 26.777 | 24 | −154.15525 | 0.006 | 0.0140 |
| VASP | r2scan+rvv10 (spin) | 500 | Sn1Se2 | 27.707 | 12 | −53.91321 |  | 0.0283 |
| VASP | r2scan+rvv10 | 600 | Sn1Se2 | 26.732 | 9 | −53.85900 | −0.029 | 0.0007 |
| VASP | r2scan+rvv10 | 600 | Sn1Se2 | 26.574 | 12 | −53.92648 | −0.044 | 0.0052 |
| VASP | r2scan+rvv10 | 600 | Sn1Se2 | 26.574 | 38 | −53.95808 | −0.121 | 0.0318 |
| VASP | r2scan+rvv10 (spin) | 500 | Si1Hg2Se4 | 26.469 | 8 | −165.26540 |  | 0.0173 |
| VASP | r2scan+rvv10 | 600 | Si1Hg2Se4 | 26.104 | 5 | −165.10956 | −0.000 | 0.0024 |
| VASP | r2scan+rvv10 | 600 | Si1Hg2Se4 | 26.104 | 24 | −165.30239 | −0.265 | 0.0985 |
| VASP | r2scan+rvv10 (spin) | 500 | Si2Se4 | 31.674 | 8 | −76.92326 |  | 0.0597 |
| VASP | r2scan+rvv10 | 600 | Si2Se4 | 28.003 | 8 | −76.99636 | 0.027 | 0.0018 |
| VASP | r2scan+rvv10 | 600 | Si2Se4 | 28.027 | 8 | −76.99661 | 0.007 | 0.0023 |
| VASP | r2scan+rvv10 | 600 | Si2Se4 | 28.027 | 27 | −76.99295 | 0.039 | 0.0080 |
| VASP | r2scan+rvv10 | 600 | O1H2 | 650.000 | 1 | −15.06425 | −0.002 | 0.0013 |
| VASP | r2scan+rvv10 | 600 | O1H2 | 650.000 | 1 | −15.06427 | −0.002 | 0.0012 |
| VASP | r2scan+rvv10 | 600 | Se1H2 | 650.000 | 1 | −20.67330 | −0.001 | 0.0004 |
| VASP | r2scan+rvv10 (spin) | 500 | Si3O6 | 12.652 | 13 | −88.07432 |  | 0.0494 |
| VASP | r2scan+rvv10 | 600 | Si3O6 | 12.206 | 7 | −88.09408 | −0.076 | 0.0245 |
| VASP | r2scan+rvv10 | 600 | Si3O6 | 12.206 | 27 | −88.09413 | −0.072 | 0.0242 |
| VASP | r2scan+rvv10 (spin) | 500 | Si2Hg8Se12 | 27.214 | 6 | −583.71399 |  | 0.0688 |
| VASP | r2scan+rvv10 | 600 | Si2Hg8Se12 | 26.318 | 6 | −583.87172 | 0.035 | 0.0160 |
| VASP | r2scan+rvv10 | 600 | Si2Hg8Se12 | 26.318 | 14 | −583.88982 | 0.061 | 0.0141 |
